# Excerpts of the magnetic runs: BaSrMo3PbO9

The nominal charges in BaSrMo3PbO9 are Ba +2, Sr +2, Mo +4, Pb +2 and O -2.

Starting structure, polymorph F2 (state F2-219), from a relaxation in r²SCAN+rVV10 that didn't meet its tolerances
atoms  volume (Å³ an atom)
60     12.808

Our DFT code, linear response in r²SCAN+U, polymorph F2, in a first state, with U in = Mo 4.0 eV, cell repeated 1×1×1
Crystal: 60 atoms, lattice volume = 768.459 Å³
Mo (atom 2 and its equivalents): n₀ = 4.2442, χ₀ = -0.4813 eV⁻¹, χ = -0.1801 eV⁻¹, U = 3.394 eV
Mo (atom 3 and its equivalents): n₀ = 4.2738, χ₀ = -0.4858 eV⁻¹, χ = -0.1796 eV⁻¹, U = 3.423 eV
Mo (atom 12 and its equivalents): n₀ = 4.2394, χ₀ = -0.4793 eV⁻¹, χ = -0.1788 eV⁻¹, U = 3.430 eV
Mo (atom 13 and its equivalents): n₀ = 4.2542, χ₀ = -0.4777 eV⁻¹, χ = -0.1786 eV⁻¹, U = 3.430 eV
Mo (atom 22 and its equivalents): n₀ = 4.2412, χ₀ = -0.4925 eV⁻¹, χ = -0.1792 eV⁻¹, U = 3.468 eV
Mo (atom 23 and its equivalents): n₀ = 4.2649, χ₀ = -0.4794 eV⁻¹, χ = -0.1796 eV⁻¹, U = 3.405 eV
Mo (atom 32 and its equivalents): n₀ = 4.2497, χ₀ = -0.4866 eV⁻¹, χ = -0.1801 eV⁻¹, U = 3.418 eV
Mo (atom 33 and its equivalents): n₀ = 4.2452, χ₀ = -0.4653 eV⁻¹, χ = -0.1788 eV⁻¹, U = 3.370 eV
(the other sites' lines are left out, though they count in each element's mean)

Our DFT code, linear response in r²SCAN+U, polymorph F2, in the lowest state of the search below, with U in = Mo 3.42 eV, cell repeated 1×1×1
Crystal: 60 atoms, lattice volume = 768.459 Å³
Mo (atom 2 and its equivalents): n₀ = 4.2704, χ₀ = -0.5240 eV⁻¹, χ = -0.1835 eV⁻¹, U = 3.455 eV
Mo (atom 3 and its equivalents): n₀ = 4.2969, χ₀ = -0.5168 eV⁻¹, χ = -0.1827 eV⁻¹, U = 3.456 eV
Mo (atom 12 and its equivalents): n₀ = 4.2598, χ₀ = -0.5178 eV⁻¹, χ = -0.1821 eV⁻¹, U = 3.479 eV
Mo (atom 13 and its equivalents): n₀ = 4.2734, χ₀ = -0.5144 eV⁻¹, χ = -0.1818 eV⁻¹, U = 3.476 eV
Mo (atom 22 and its equivalents): n₀ = 4.2603, χ₀ = -0.5237 eV⁻¹, χ = -0.1824 eV⁻¹, U = 3.494 eV
Mo (atom 23 and its equivalents): n₀ = 4.2938, χ₀ = -0.5245 eV⁻¹, χ = -0.1832 eV⁻¹, U = 3.469 eV
Mo (atom 32 and its equivalents): n₀ = 4.2765, χ₀ = -0.5302 eV⁻¹, χ = -0.1836 eV⁻¹, U = 3.478 eV
Mo (atom 33 and its equivalents): n₀ = 4.2753, χ₀ = -0.5160 eV⁻¹, χ = -0.1825 eV⁻¹, U = 3.454 eV
(the other sites' lines are left out, though they count in each element's mean)

U by element, polymorph F2. The U used comes from the state before the last search, as the mean over that element's sites, and the last column is how far it moves when recalculated in that search's lowest state
element  U used (eV)  from             change (eV)
Mo       3.42         linear response  0.05

Occupation-matrix control in r²SCAN+U, polymorph F2, Mo with 1 electrons: 5 of 5 starts converged (the shell has 5 high-spin fillings), and the lowest 5 are listed
start            above lowest (eV an ion)  gap (eV)  moments (μB)
↑ x2-y2, ↓ none  0.0000                    0.84      Mo |m| 0.38 to 0.82
↑ z2, ↓ none     0.0000                    0.84      Mo |m| 0.38 to 0.82
↑ xy, ↓ none     0.0136                    0.73      Mo |m| 0.35 to 0.85
↑ yz, ↓ none     0.0788                    0.84      Mo |m| 0.41 to 0.67
↑ xz, ↓ none     0.0789                    0.83      Mo |m| 0.42 to 0.66

The routes to the ground state at that U, polymorph F2. Each is named for its start, which the run is free to leave. The fillings tried have the nominal charge's count of electrons, or one within an electron of it. Where none of them beat the state that the search began with, an element's lowest filling is that state's
route                          E (eV)         gap (eV)  moments (μB)
lowest of all                  -165842.27974  0.976     Mo |m| 0.74 to 0.81
each element's lowest filling  -165840.78453  0.841     Mo |m| 0.43 to 0.64
Our code's search              -165842.27974  0.976     Mo |m| 0.74 to 0.81
U-ramping                      not converged            none

The state that goes on, after relaxation of the cell and atoms in r²SCAN+U+D4, polymorph F2
state      atoms  volume (Å³ an atom)  space group  E (eV)         gap (eV)  moments (μB)
filling 1  60     13.498               P1           -165849.00633  0.941     Mo |m| 0.01 to 1.10

The primitive cell to which the supercells and wavevectors below refer, and its spins, polymorph F2
a =   9.7702   0.0413   0.1176  (Å; length 9.771)
b =   4.4482   9.1311  -0.1349  (Å; length 10.158)
c =   4.6086   1.7200   9.1169  (Å; length 10.359)
element  fractional position   moment (μB)
Mo       0.0000 0.6270 0.8708  +1.10
Mo       0.8388 0.2094 0.9527  +1.03
Mo       0.6674 0.0442 0.7951  +1.07
Mo       0.4952 0.1222 0.3799  +1.10
Mo       0.3311 0.7116 0.4615  +1.08
Mo       0.1700 0.5391 0.2908  +1.09
The search's lowest state had opposed moments. At least one of them, on Mo, is too small in this relaxed state to count among these spins, so every order below may lie above a state that keeps it.


The order that is called the lowest from here on, polymorph F2
uuuudddddduu in 100/011/002





No Monte Carlo for polymorph F2, as the fit doesn't determine the couplings: it misses an order that is left out by over two fifths of the rms energy
range of the orders' energies, a spin, over k_B (K): 1.22e+03

The lowest order after its own relaxation in r²SCAN+U+D4, polymorph F2. A supercell has its own k-mesh, so this energy doesn't compare with the primitive cell's
state         atoms  volume (Å³ an atom)  space group  E (eV)         gap (eV)  moments (μB)
lowest order  120    13.477               P1           -331698.52181  1.139     Mo |m| 0.00 to 1.11


Our DFT code, the lowest of the runs with spin–orbit coupling, polymorph F2. Fully relativistic potentials give this energy a zero of its own.
  R²SCAN+U gives a shell that isn't half full too little orbital moment, in an f shell by several times, so its orbital and total
  moments here are unreliable
Magnetization: |M| = 0.0000 μB,  M = (+0.0000, +0.0000, +0.0000) μB
E sigma→0 (E₀):  -331136.356475 eV
--- Hubbard shell moments (per corrected site; Tr N in electrons; μ in μ_B) ---
  shell 0 (Mo): Tr N=4.1803  μ_S=(-0.4177, -0.1287, +1.6851)  μ_L=(-0.0162, +0.0120, -0.0210)  μ=(-0.4339, -0.1167, +1.6641)
  shell 1 (Mo): Tr N=4.2055  μ_S=(-0.4235, -0.1305, +1.7038)  μ_L=(-0.0097, +0.0099, -0.0254)  μ=(-0.4332, -0.1207, +1.6784)
  shell 2 (Mo): Tr N=4.1683  μ_S=(-0.0066, -0.0010, +0.0263)  μ_L=(+0.0068, +0.0005, -0.0007)  μ=(+0.0003, -0.0005, +0.0256)
  shell 3 (Mo): Tr N=4.1924  μ_S=(+0.0116, +0.0006, -0.0417)  μ_L=(-0.0004, +0.0081, +0.0023)  μ=(+0.0112, +0.0087, -0.0394)
  shell 4 (Mo): Tr N=4.1727  μ_S=(-0.0239, -0.0083, +0.0913)  μ_L=(+0.0158, -0.0012, -0.0019)  μ=(-0.0081, -0.0095, +0.0894)
  (the other shells' lines are left out)

Our DFT code, high-frequency dielectric response in HSE06, polymorph F2
The run left the spins that it started with, so it sets no share of exact exchange, and the final method is HSE06+D4.


